# Phonons of KBr in DFT: KSe5Br3N4O3

Calculated with VASP (r²SCAN+rVV10) and phonopy.

## The displacements

| Run | Atom | Displacement (Å) | Energy above the undisplaced cell (meV) | Restoring force over displacement (eV/Å²) | Electronic steps |
| --- | --- | --- | --- | --- | --- |
| 1 | K 1 | −0.0190 −0.0063 0.0000 | 0.39 | 1.956 | 8 |
| 2 | Br 14 | −0.0190 −0.0063 0.0000 | 0.40 | 1.987 | 9 |
| 3 | K 1 | 0.0190 0.0063 −0.0000 | 0.39 | 1.943 | 8 |
| 4 | Br 14 | 0.0190 0.0063 −0.0000 | 0.40 | 1.984 | 8 |

## The run that the report quotes

```
DAV:   2    -0.327274489532E+03   -0.12471E-01   -0.33459E-01   424   0.337E+00    0.184E+00
DAV:   3    -0.327273322802E+03    0.11667E-02   -0.90954E-03   384   0.292E-01    0.135E+00
DAV:   4    -0.327274836856E+03   -0.15141E-02   -0.17227E-02   304   0.403E-01    0.383E-01
DAV:   5    -0.327275315814E+03   -0.47896E-03   -0.28741E-03   408   0.173E-01    0.334E-01
DAV:   6    -0.327275262002E+03    0.53812E-04   -0.73091E-04   312   0.862E-02    0.312E-02
DAV:   7    -0.327275254426E+03    0.75760E-05   -0.83774E-05   336   0.395E-02    0.310E-02
DAV:   8    -0.327275254576E+03   -0.15016E-06   -0.54921E-06   304   0.894E-03
   1 F= -.32727525E+03 E0= -.32727525E+03  d E =-.600220E-21
```

```
  FREE ENERGIE OF THE ION-ELECTRON SYSTEM (eV)
  ---------------------------------------------------
  free  energy   TOTEN  =      -327.27525458 eV

  energy  without entropy=     -327.27525458  energy(sigma->0) =     -327.27525458
 POSITION                                       TOTAL-FORCE (eV/Angst)
 -----------------------------------------------------------------------------------
     -3.26960     -9.80881     -9.80881         0.001668      0.000677      0.000205
     -3.26960     -6.53921     -6.53921        -0.000625     -0.000600      0.000741
     -3.26960     -3.26960     -3.26960        -0.000581     -0.000049      0.000376
     -3.26960     -9.80881     -3.26960         0.012398      0.000429      0.000010
      0.00000     -6.53921     -9.80881        -0.000719     -0.000167     -0.000722
      0.00000     -9.80881     -6.53921        -0.000548     -0.000179     -0.000773
     -0.00000     -6.53921     -3.26960         0.011450      0.000419     -0.000078
     -6.53921     -6.53921     -9.80881        -0.000332      0.000372      0.000343
     -6.53921     -3.26960     -6.53921        -0.000302     -0.000691      0.000492
     -6.53921     -9.80881     -6.53921         0.001505      0.000456      0.000259
     -3.26960     -3.26960     -9.80881         0.001874      0.004096     -0.000175
      0.00000     -3.26960     -6.53921        -0.000175      0.001192     -0.000396
     -6.53921     -6.53921     -3.26960         0.001733      0.004116      0.000092
     -6.52023     -9.80249     -3.26960        -0.037721     -0.012330     -0.000276
     -3.26960     -6.53921     -9.80881        -0.000464      0.001016      0.000337
     -3.26960     -3.26960     -6.53921        -0.000632      0.000406     -0.000582
     -3.26960     -9.80881     -6.53921         0.001752     -0.000381     -0.001707
     -3.26960     -6.53921     -3.26960         0.002746      0.001736     -0.000018
     -0.00000     -9.80881     -9.80881         0.000926      0.000001      0.001594
     -0.00000     -6.53921     -6.53921         0.001302      0.000048      0.002118
     -0.00000     -3.26960     -3.26960         0.000488     -0.001349     -0.000249
      0.00000     -0.00000      0.00000         0.002829      0.002053     -0.000100
     -6.53921     -9.80881     -9.80881         0.001592     -0.000319     -0.001329
     -6.53921     -3.26960     -3.26960        -0.000282      0.000599      0.000559
      0.00000     -3.26960     -9.80881         0.000699     -0.001715      0.000261
     -6.53921     -6.53921     -6.53921        -0.000584      0.000164     -0.000982
 -----------------------------------------------------------------------------------
    total drift:                               -0.000538      0.000917      0.001187
```

## Frequencies at the wave vectors that the supercell holds, in THz

(0.308, −0.154, 0.231): 1.33 1.70 2.57 3.61 3.79 4.02

(−0.462, 0.231, 0.154): 1.75 2.30 2.65 3.25 3.69 4.20

Further known sources of error: the mesh of k-points or wave vectors.
